# Searches of neighbouring compositions: TiSi3PbSe9

DFT here is VASP in r²SCAN+rVV10. “The potential” is a learned interatomic potential.

TiSi5Pb2Se14, as DFT relaxed it:
P1; a 6.349, b 7.060, c 13.178, α 86.3, β 84.3, γ 89.1
Ti 0.008 0.092 0.217
Si 0.850 0.121 0.479
Si 0.092 0.767 0.517
Si 0.183 0.639 0.255
Si 0.811 0.228 0.750
Si 0.064 0.859 0.786
Pb 0.745 0.778 0.044
Pb 0.258 0.346 0.946
Se 0.251 0.541 0.419
Se 0.290 0.370 0.176
Se 0.715 0.334 0.593
Se 0.704 0.921 0.799
Se 0.208 0.063 0.458
Se 0.847 0.160 0.065
Se 0.737 0.819 0.527
Se 0.182 0.756 0.938
Se 0.175 0.165 0.739
Se 0.847 0.752 0.257
Se 0.208 0.656 0.671
Se 0.688 0.451 0.851
Se 0.739 0.244 0.331
Se 0.360 0.902 0.192
Ti has 5 Se at 2.35–2.67 Å; Si has 4 Se at 2.21–2.33 Å; Pb has 5 Se at 2.82–3.36 Å.

The relaxation of TiSi5Pb2Se14 on the coarser k-mesh, printed by the script:
step   energy/eV  volume/Å³  force/(eV/Å)  pressure/GPa  cycles
   1  -380.89217    571.547        0.2071         1.015      11
   2  -380.91817    583.029        0.2003         0.551      12
   3  -380.95983    585.404        0.0661         0.142      10
   4  -380.96287    586.481        0.0237         0.019      11
   5  -380.96541    586.481          0.12         0.038      11
   6  -380.95099    574.804        0.1222         0.476      10
   7  -380.98025    586.541        0.0629        -0.017      12
   8  -380.98129    586.181        0.0563         0.042      11
   9  -380.98303    586.424        0.0077         0.031      10

VASP's OSZICAR for TiSi5Pb2Se14, on the final 4×4×2 k-mesh:
       N       E                     dE             d eps       ncg     rms          rms(c)
DAV:   1    -0.382607897362E+03   -0.38261E+03   -0.59125E+00  6368   0.263E+01    0.704E+00
DAV:   2    -0.382292284697E+03    0.31561E+00   -0.41642E+00  6920   0.235E+01    0.112E+01
DAV:   3    -0.381024318187E+03    0.12680E+01   -0.41508E+00  6520   0.303E+01    0.336E+00
DAV:   4    -0.380995961250E+03    0.28357E-01   -0.10659E+00  6608   0.653E+00    0.111E+00
DAV:   5    -0.380990802928E+03    0.51583E-02   -0.19853E-01  6736   0.313E+00    0.839E-01
DAV:   6    -0.380982244773E+03    0.85582E-02   -0.29300E-02  6960   0.144E+00    0.134E-01
DAV:   7    -0.380983040823E+03   -0.79605E-03   -0.44191E-03  6916   0.298E-01    0.805E-02
DAV:   8    -0.380983034285E+03    0.65378E-05   -0.58793E-04  7180   0.193E-01    0.336E-02
DAV:   9    -0.380983025143E+03    0.91417E-05   -0.99984E-05  6294   0.515E-02    0.106E-02
DAV:  10    -0.380983026973E+03   -0.18304E-05   -0.10257E-05  3888   0.173E-02
   1 F= -.38098303E+03 E0= -.38098303E+03  d E =-.729084E-61

Ti2Si5PbSe15, as DFT relaxed it:
Pm; a 13.364, b 3.593, c 13.398, α 90.0, β 111.6, γ 90.0
Ti 1b 0.389 0.500 0.794
Ti 1a 0.367 0.000 0.562
Si 1b 0.930 0.500 0.608
Si 1b 0.786 0.500 0.383
Si 1b 0.953 0.500 0.118
Si 1b 0.356 0.500 0.330
Si 1b 0.811 0.500 0.893
Pb 1a 0.388 0.000 0.051
Se 1b 0.770 0.500 0.043
Se 1a 0.003 0.000 0.720
Se 1a 0.254 0.000 0.664
Se 1b 0.994 0.500 0.967
Se 1b 0.746 0.500 0.534
Se 1b 0.969 0.500 0.457
Se 1a 0.714 0.000 0.270
Se 1a 0.474 0.000 0.404
Se 1b 0.495 0.500 0.656
Se 1b 0.246 0.500 0.426
Se 1a 0.513 0.000 0.894
Se 1a 0.023 0.000 0.230
Se 1b 0.262 0.500 0.889
Se 1b 0.270 0.500 0.156
Se 1a 0.739 0.000 0.781
Ti has 5 or 6 Se at 2.37–2.72 Å; Si has 4 Se at 2.19–2.35 Å; Pb has 5 Se at 2.84–3.12 Å.

The relaxation of Ti2Si5PbSe15 on the coarser k-mesh, printed by the script:
step   energy/eV  volume/Å³  force/(eV/Å)  pressure/GPa  cycles
   1  -356.41698    582.384        0.1692          1.16      12
   2   -356.4463    594.089        0.1733         0.735      15
   3  -356.49054    598.787          0.06         0.016      13
   4  -356.49361    599.383        0.0303         0.005      14
   5  -356.70616    599.383        0.1307        -0.083      11
   6  -356.69286    587.452        0.1212         0.324      11
   7  -356.71418    597.827        0.0283         0.054      15
   8  -356.71486    598.174         0.007         0.036      14

VASP's OSZICAR for Ti2Si5PbSe15, on the final 7×2×2 k-mesh:
       N       E                     dE             d eps       ncg     rms          rms(c)
DAV:   1    -0.357954954665E+03   -0.35795E+03   -0.71240E+00  5512   0.201E+01    0.857E+00
DAV:   2    -0.359914889495E+03   -0.19599E+01   -0.16895E+01  5552   0.511E+01    0.106E+01
DAV:   3    -0.357201912753E+03    0.27130E+01   -0.53169E+00  5536   0.221E+01    0.525E+00
DAV:   4    -0.356895492248E+03    0.30642E+00   -0.68486E-01  5744   0.528E+00    0.347E+00
DAV:   5    -0.356720927154E+03    0.17457E+00   -0.47700E-01  5872   0.659E+00    0.131E+00
DAV:   6    -0.356738004574E+03   -0.17077E-01   -0.14230E-01  5464   0.249E+00    0.750E-01
DAV:   7    -0.356732164937E+03    0.58396E-02   -0.24146E-02  6000   0.148E+00    0.194E-01
DAV:   8    -0.356732063264E+03    0.10167E-03   -0.36798E-03  5448   0.571E-01    0.721E-02
DAV:   9    -0.356732008993E+03    0.54271E-04   -0.12775E-03  5400   0.134E-01    0.248E-02
DAV:  10    -0.356732006705E+03    0.22878E-05   -0.18217E-04  5336   0.807E-02    0.182E-02
DAV:  11    -0.356731999517E+03    0.71881E-05   -0.29602E-05  4088   0.490E-02    0.467E-03
DAV:  12    -0.356731999211E+03    0.30653E-06   -0.72264E-06  3000   0.354E-02
   1 F= -.35673200E+03 E0= -.35673200E+03  d E =-.421377E-15

TiSi4Pb2Se12, as DFT relaxed it:
P1; a 6.868, b 6.905, c 11.805, α 99.7, β 93.2, γ 106.7
Ti 0.953 0.561 0.762
Si 0.884 0.718 0.002
Si 0.923 0.087 0.458
Si 0.831 0.568 0.491
Si 0.355 0.600 0.035
Pb 0.251 0.498 0.319
Pb 0.324 0.161 0.681
Se 0.252 0.132 0.425
Se 0.771 0.385 0.910
Se 0.341 0.315 0.103
Se 0.658 0.868 0.085
Se 0.150 0.673 0.585
Se 0.784 0.274 0.349
Se 0.744 0.754 0.363
Se 0.998 0.907 0.866
Se 0.156 0.775 0.139
Se 0.311 0.560 0.837
Se 0.884 0.141 0.648
Se 0.633 0.552 0.635
Ti has 6 Se at 2.42–2.88 Å; Si has 4 Se at 2.23–2.34 Å; Pb has 6 Se at 2.82–3.53 Å.

The relaxation of TiSi4Pb2Se12 on the coarser k-mesh, printed by the script:
step   energy/eV  volume/Å³  force/(eV/Å)  pressure/GPa  cycles
   1  -342.25819    513.539        0.1976         0.991      11
   2  -342.27726    523.876        0.2005          0.51      12
   3  -342.29656    525.517        0.0413         0.003      11
   4  -342.29802    525.172        0.0152         0.015      10

VASP's OSZICAR for TiSi4Pb2Se12, on the final 4×4×2 k-mesh:
       N       E                     dE             d eps       ncg     rms          rms(c)
DAV:   1    -0.344297334991E+03   -0.34430E+03   -0.61236E+00  5616   0.319E+01    0.723E+00
DAV:   2    -0.343362003270E+03    0.93533E+00   -0.39352E+00  5864   0.258E+01    0.101E+01
DAV:   3    -0.342428555452E+03    0.93345E+00   -0.43110E+00  5664   0.321E+01    0.345E+00
DAV:   4    -0.342298349821E+03    0.13021E+00   -0.98212E-01  5760   0.752E+00    0.961E-01
DAV:   5    -0.342328403060E+03   -0.30053E-01   -0.18353E-01  5952   0.325E+00    0.114E+00
DAV:   6    -0.342304206684E+03    0.24196E-01   -0.40077E-02  5800   0.221E+00    0.152E-01
DAV:   7    -0.342305753952E+03   -0.15473E-02   -0.82242E-03  6004   0.370E-01    0.109E-01
DAV:   8    -0.342305745728E+03    0.82240E-05   -0.14298E-03  5936   0.298E-01    0.663E-02
DAV:   9    -0.342305671641E+03    0.74087E-04   -0.20728E-04  5710   0.129E-01    0.171E-02
DAV:  10    -0.342305677387E+03   -0.57464E-05   -0.48620E-05  4624   0.295E-02    0.873E-03
DAV:  11    -0.342305677449E+03   -0.61731E-07   -0.51525E-06  3196   0.169E-02
   1 F= -.34230568E+03 E0= -.34230568E+03  d E =-.969814E-39

TiSi4PbSe11, as DFT relaxed it:
P1; a 7.292, b 8.197, c 8.931, α 107.9, β 100.0, γ 101.5
Ti 0.094 0.663 0.714
Si 0.938 0.414 0.368
Si 0.530 0.004 0.144
Si 0.409 0.080 0.826
Si 0.138 0.655 0.086
Pb 0.923 0.176 0.907
Se 0.988 0.806 0.960
Se 0.603 0.218 0.713
Se 0.404 0.841 0.288
Se 0.249 0.498 0.501
Se 0.875 0.525 0.162
Se 0.206 0.459 0.875
Se 0.504 0.840 0.873
Se 0.411 0.228 0.099
Se 0.109 0.956 0.655
Se 0.851 0.106 0.285
Se 0.769 0.531 0.543
Ti has 5 Se at 2.41–2.68 Å; Si has 4 Se at 2.21–2.36 Å; Pb has 5 Se at 2.81–3.31 Å.

The relaxation of TiSi4PbSe11 on the coarser k-mesh, printed by the script:
step   energy/eV  volume/Å³  force/(eV/Å)  pressure/GPa  cycles
   1   -271.1868    468.517        0.1774         0.916      11
   2  -271.20535    477.938        0.1754         0.561      13
   3   -271.2209    481.272        0.0241         0.049      11
   4   -271.2211    481.832        0.0103         0.037      11

VASP's OSZICAR for TiSi4PbSe11, on the final 4×3×3 k-mesh:
       N       E                     dE             d eps       ncg     rms          rms(c)
DAV:   1    -0.274530973936E+03   -0.27453E+03   -0.85184E+00  4864   0.447E+01    0.865E+00
DAV:   2    -0.272255980443E+03    0.22750E+01   -0.57757E+00  4944   0.301E+01    0.105E+01
DAV:   3    -0.271546722872E+03    0.70926E+00   -0.72849E+00  5128   0.408E+01    0.431E+00
DAV:   4    -0.271202066323E+03    0.34466E+00   -0.10497E+00  4672   0.811E+00    0.130E+00
DAV:   5    -0.271260696610E+03   -0.58630E-01   -0.14917E-01  4480   0.185E+00    0.143E+00
DAV:   6    -0.271222339434E+03    0.38357E-01   -0.86965E-02  5052   0.386E+00    0.446E-01
DAV:   7    -0.271222512285E+03   -0.17285E-03   -0.13888E-02  4752   0.877E-01    0.234E-01
DAV:   8    -0.271221790175E+03    0.72211E-03   -0.92119E-03  4792   0.962E-01    0.147E-01
DAV:   9    -0.271221420535E+03    0.36964E-03   -0.13902E-03  4726   0.383E-01    0.267E-02
DAV:  10    -0.271221443455E+03   -0.22919E-04   -0.13325E-04  3924   0.468E-02    0.174E-02
DAV:  11    -0.271221442001E+03    0.14537E-05   -0.11173E-05  3184   0.355E-02
   1 F= -.27122144E+03 E0= -.27122144E+03  d E =-.133212-126

The lowest states of the two searches for Ti2Si5Pb2Se16, in the potential:
group  atoms  Å³/atom  meV/atom
P1        25    26.32       0.0
P1        25    26.97       0.1
P1        25    25.98       0.8
P1        25    27.22       3.1
P1        25    27.03       3.1
P1        25    27.40       3.8
P1        25    26.83      18.8
P1        25    27.34      21.5
P1        50    26.30      23.8
P1        25    26.48      28.9
P1        50    26.46      29.8
P1        50    26.25      29.8

The lowest of them:
P1; a 7.206, b 9.352, c 9.967, α 92.9, β 91.3, γ 101.1
Ti 0.980 0.465 0.213
Ti 0.829 0.233 0.859
Si 0.996 0.571 0.838
Si 0.535 0.070 0.480
Si 0.833 0.444 0.508
Si 0.610 0.076 0.122
Si 0.308 0.713 0.102
Pb 0.384 0.703 0.473
Pb 0.555 0.873 0.792
Se 0.884 0.653 0.644
Se 0.687 0.506 0.323
Se 0.132 0.382 0.783
Se 0.928 0.030 0.774
Se 0.294 0.472 0.104
Se 0.166 0.791 0.919
Se 0.116 0.750 0.271
Se 0.622 0.830 0.105
Se 0.284 0.962 0.592
Se 0.772 0.494 0.985
Se 0.087 0.368 0.427
Se 0.730 0.917 0.449
Se 0.475 0.131 0.926
Se 0.626 0.282 0.625
Se 0.921 0.186 0.113
Se 0.417 0.141 0.282
Ti has 4 or 6 Se at 2.28–2.75 Å; Si has 4 Se at 2.20–2.37 Å; Pb has 5 Se at 2.82–3.44 Å.

The lowest states of the two searches for TiSi4PbSe11, in the potential:
group  atoms  Å³/atom  meV/atom
P1        17    27.56       0.0
P1        17    27.56       0.0
P1        34    26.15       1.1
P1        17    25.55       2.9
P1        34    26.05       6.6
P1        34    25.15       8.2
Cm        17    27.01       8.6
Cm        17    27.01       8.6
P1        17    26.53       9.6
P1        34    26.88      11.1
P1        17    24.95      15.0
P1        17    29.01      18.3

The lowest of them:
P1; a 7.202, b 8.145, c 8.847, α 107.8, β 100.1, γ 101.4
Ti 0.096 0.664 0.714
Si 0.938 0.413 0.367
Si 0.531 0.003 0.145
Si 0.406 0.081 0.826
Si 0.138 0.655 0.088
Pb 0.920 0.176 0.904
Se 0.991 0.810 0.962
Se 0.601 0.221 0.710
Se 0.407 0.839 0.291
Se 0.254 0.502 0.500
Se 0.870 0.525 0.161
Se 0.207 0.458 0.877
Se 0.504 0.839 0.872
Se 0.410 0.227 0.100
Se 0.103 0.957 0.653
Se 0.856 0.105 0.285
Se 0.767 0.526 0.544
Ti has 6 Se at 2.41–2.88 Å; Si has 4 Se at 2.21–2.35 Å; Pb has 5 Se at 2.77–3.29 Å.

The lowest states of the two searches for Ti2Si5PbSe15, in the potential:
group  atoms  Å³/atom  meV/atom
Pm        23    25.32       0.0
Pm        23    25.34       0.7
P1        23    25.35       0.8
P1        46    24.75       7.2
P1        23    26.04       7.6
Cm        23    24.92       9.3
P1        23    26.49      50.4
P1        23    26.18      53.6
P1        46    28.26      55.2
Cm        46    27.98      57.3
P1        46    26.97      57.5
P1        46    26.92      58.5

The lowest of them:
P1; a 3.563, b 13.186, c 13.288, α 68.9, β 90.0, γ 90.0
Ti 0.693 0.390 0.208
Ti 0.193 0.368 0.439
Si 0.697 0.929 0.390
Si 0.697 0.785 0.616
Si 0.692 0.954 0.881
Si 0.693 0.355 0.671
Si 0.691 0.812 0.106
Pb 0.194 0.388 0.954
Se 0.691 0.770 0.955
Se 0.197 0.003 0.278
Se 0.193 0.253 0.338
Se 0.691 0.996 0.032
Se 0.696 0.744 0.464
Se 0.698 0.969 0.542
Se 0.196 0.713 0.729
Se 0.192 0.473 0.596
Se 0.692 0.499 0.345
Se 0.693 0.244 0.574
Se 0.193 0.516 0.106
Se 0.192 0.025 0.768
Se 0.694 0.260 0.114
Se 0.693 0.269 0.846
Se 0.191 0.738 0.218
Ti has 5 or 6 Se at 2.37–2.69 Å; Si has 4 Se at 2.19–2.34 Å; Pb has 5 Se at 2.82–3.07 Å.

The lowest states of the two searches for TiSi5Pb2Se14, in the potential:
group  atoms  Å³/atom  meV/atom
P1        22    25.98       0.0
P1        44    25.92       8.0
P1        22    25.91       8.0
P1        44    26.01       9.2
P1        44    25.78      10.3
P1        44    25.60      10.6
P1        44    26.49      20.0
P1        44    26.28      21.3
P1        22    26.33      21.3
P1        22    26.24      21.4
P1        22    28.27      23.7
P1        44    27.01      24.0

The lowest of them:
P1; a 6.285, b 7.028, c 13.030, α 86.3, β 84.3, γ 89.2
Ti 0.010 0.088 0.219
Si 0.843 0.122 0.479
Si 0.088 0.764 0.516
Si 0.186 0.634 0.254
Si 0.812 0.230 0.750
Si 0.065 0.863 0.786
Pb 0.750 0.776 0.046
Pb 0.259 0.359 0.945
Se 0.249 0.535 0.420
Se 0.297 0.366 0.174
Se 0.712 0.338 0.593
Se 0.704 0.924 0.800
Se 0.203 0.060 0.452
Se 0.847 0.158 0.067
Se 0.730 0.819 0.528
Se 0.188 0.766 0.939
Se 0.177 0.168 0.736
Se 0.846 0.745 0.259
Se 0.207 0.657 0.671
Se 0.694 0.455 0.854
Se 0.730 0.242 0.330
Se 0.364 0.897 0.191
Ti has 5 Se at 2.35–2.67 Å; Si has 4 Se at 2.22–2.32 Å; Pb has 5 Se at 2.80–3.35 Å.

The lowest states of the two searches for TiSi4Pb2Se12, in the potential:
group  atoms  Å³/atom  meV/atom
P1        19    27.03       0.0
P1        19    27.69       0.2
P1        19    27.68       0.2
P1        19    26.86       1.3
P1        19    27.58       2.8
P1        19    27.57       2.8
P1        38    27.14       4.6
P1        19    27.35       7.4
P1        19    27.36       7.4
P1        19    27.98       7.6
P1        19    28.34       9.6
P1        19    27.72       9.8

The lowest of them:
P1; a 6.818, b 6.836, c 11.737, α 99.9, β 92.8, γ 106.6
Ti 0.952 0.563 0.763
Si 0.881 0.719 0.003
Si 0.924 0.086 0.458
Si 0.833 0.569 0.491
Si 0.352 0.601 0.035
Pb 0.254 0.494 0.318
Pb 0.324 0.160 0.677
Se 0.255 0.131 0.423
Se 0.768 0.383 0.910
Se 0.339 0.312 0.103
Se 0.655 0.870 0.087
Se 0.152 0.674 0.585
Se 0.786 0.273 0.349
Se 0.747 0.753 0.362
Se 0.999 0.912 0.867
Se 0.151 0.774 0.140
Se 0.313 0.561 0.837
Se 0.886 0.140 0.649
Se 0.631 0.554 0.635
Ti has 6 Se at 2.41–2.87 Å; Si has 4 Se at 2.23–2.32 Å; Pb has 5 or 6 Se at 2.78–3.52 Å.

The lowest states of the two searches for Ti2Si4PbSe13, in the potential:
group  atoms  Å³/atom  meV/atom
P1        20    25.52       0.0
P1        20    25.52       0.0
P1        20    26.10      13.4
P1        20    26.10      13.4
P1        20    26.94      13.4
P1        40    26.61      13.9
P1        40    26.11      16.4
P1        20    26.35      16.8
P1        40    27.05      17.9
P1        20    25.46      19.5
P1        20    29.57      21.8
P1        20    27.61      22.2

The lowest of them:
P1; a 7.046, b 9.278, c 9.291, α 62.4, β 75.2, γ 73.5
Ti 0.007 0.470 0.573
Ti 0.645 0.903 0.313
Si 0.009 0.454 0.900
Si 0.405 0.090 0.523
Si 0.127 0.837 0.231
Si 0.971 0.530 0.194
Pb 0.525 0.785 0.900
Se 0.906 0.978 0.054
Se 0.045 0.286 0.170
Se 0.407 0.823 0.572
Se 0.399 0.956 0.117
Se 0.744 0.441 0.813
Se 0.279 0.422 0.717
Se 0.072 0.196 0.563
Se 0.559 0.195 0.261
Se 0.599 0.090 0.680
Se 0.960 0.705 0.918
Se 0.948 0.807 0.478
Se 0.243 0.560 0.268
Se 0.712 0.566 0.382
Ti has 6 Se at 2.44–2.81 Å; Si has 4 Se at 2.23–2.35 Å; Pb has 4 Se at 2.72–3.19 Å.
